# Self-consistent phonons for Tl2Sn2S5: GdTlSnS4

Its self-consistent runs, the preliminary ones and those for corrections included. Energies and band edges depend on the cutoff and k-points, and different programs and functionals share no zero. A gap that is reported also takes in k-points off these meshes
| Program | Functional | Cutoff (eV) | Cell | Å³/atom | k-points | Energy (eV) | Band edges on its mesh (eV) | Pressure (GPa) | Largest force (eV/Å) |
| --- | --- | --- | --- | --- | --- | --- | --- | --- | --- |
| Our DFT code | r2scan+rvv10 | 500 | Tl4Sn4S10 | 25.987 | 10 | −79029.68972 | 6.0227 7.6836 | −0.048 | 0.0113 |
| Our DFT code | r2scan+rvv10 | 500 | Tl4Sn4S10 | 25.957 | 10 | −79029.68992 | 6.0447 7.6946 | −0.001 | 0.0038 |
| Our DFT code | r2scan+rvv10 | 500 | Tl4Sn4S10 | 25.957 | 30 | −79029.68787 | 6.0448 7.6946 | 0.000 | 0.0037 |
| Our DFT code | r2scan+rvv10 | 500 | Tl4Sn4S10 | 25.957 | 16 | −79029.68798 | 6.0150 7.7474 | 0.000 | 0.0041 |
| Our DFT code | r2scan+rvv10 | 500 | Tl8Sn8S20 | 27.749 | 8 | −158052.97669 | 5.7742 6.5686 | −0.293 | 5.9925 |
| Our DFT code | r2scan+rvv10 | 500 | Tl8Sn8S20 | 27.749 | 8 | −158054.53008 | 5.4175 6.7473 | −0.295 | 2.6675 |
| Our DFT code | r2scan+rvv10 | 500 | Tl8Sn8S20 | 27.749 | 8 | −158054.88504 | 5.3003 6.5006 | −0.628 | 3.6388 |
| Our DFT code | r2scan+rvv10 | 500 | Tl8Sn8S20 | 27.749 | 8 | −158054.75001 | 5.5414 6.6425 | 0.439 | 3.1706 |
| Our DFT code | r2scan+rvv10 | 500 | Tl8Sn8S20 | 27.749 | 8 | −158055.34530 | 5.3844 6.5171 | −1.103 | 2.2437 |
| Our DFT code | r2scan+rvv10 | 500 | Tl8Sn8S20 | 27.749 | 8 | −158054.28984 | 5.5835 6.6501 | 0.463 | 3.5677 |
| Our DFT code | r2scan+rvv10 | 500 | Tl8Sn8S20 | 27.749 | 8 | −158054.12562 | 5.4066 6.6082 | −0.516 | 4.7884 |
| Our DFT code | r2scan+rvv10 | 500 | Tl8Sn8S20 | 27.749 | 8 | −158054.96510 | 5.3277 6.5867 | −1.270 | 3.1911 |
| Our DFT code | r2scan+rvv10 | 500 | Tl8Sn8S20 | 27.749 | 8 | −158053.73111 | 5.5707 6.5895 | −0.708 | 4.3874 |
| Our DFT code | r2scan+rvv10 | 500 | Tl8Sn8S20 | 27.749 | 8 | −158054.28271 | 5.3757 6.5677 | −1.986 | 3.2060 |
| Our DFT code | r2scan+rvv10 | 500 | Tl8Sn8S20 | 27.749 | 8 | −158055.16133 | 5.2740 6.6373 | −0.559 | 2.9790 |
| Our DFT code | r2scan+rvv10 | 500 | Tl8Sn8S20 | 27.749 | 8 | −158055.16810 | 5.4293 6.5172 | −0.472 | 2.7963 |
| Our DFT code | r2scan+rvv10 | 500 | Tl8Sn8S20 | 27.749 | 8 | −158055.47232 | 5.3223 6.6588 | −0.645 | 2.3662 |
| Our DFT code | r2scan+rvv10 | 500 | Tl8Sn8S20 | 27.749 | 8 | −158055.38197 | 5.4162 6.5160 | −1.899 | 2.4490 |
